# A comparison of methods: Na3LiGa2Cu3Ag3I12 (part 1 of 2)

The nominal charges in Na3LiGa2Cu3Ag3I12 are Na +1, Li +1, Ga +1, Cu +1, Ag +1 and I -1.

VASP's OUTCAR for polymorph F1, relaxed in r2SCAN+D3(BJ)
  FREE ENERGIE OF THE ION-ELECTRON SYSTEM (eV)
  ---------------------------------------------------
  free  energy   TOTEN  =      -883.38397457 eV
  energy  without entropy=     -883.38397457  energy(sigma->0) =     -883.38397457
 Edisp (eV)   -6.99762
  in kB      -2.28939    -3.00649    -2.30315     0.00000     0.00000    -0.01485
  external pressure =       -2.53 kB  Pullay stress =        0.00 kB
 VOLUME and BASIS-vectors are now :
 -----------------------------------------------------------------------------
  energy-cutoff  :      600.00
  volume of cell :     1478.54
      direct lattice vectors                 reciprocal lattice vectors
     6.318709855 -4.379981682 -0.005023804     0.079132518 -0.114155729  0.003070011
     6.318709855  4.379981682 -0.005023804     0.079132518  0.114155729  0.003070011
    -1.036335047 -0.000000000 26.712547581     0.000029765  0.000000000  0.037436746
  length of vectors
     7.688326151  7.688326151 26.732642754     0.138934916  0.138934916  0.037436757

VASP's OUTCAR for polymorph F1, relaxed in r2SCAN+D4
  FREE ENERGIE OF THE ION-ELECTRON SYSTEM (eV)
  ---------------------------------------------------
  free  energy   TOTEN  =      -881.47809868 eV
  energy  without entropy=     -881.47809868  energy(sigma->0) =     -881.47809868
  Edisp (eV):   -5.04141
  in kB      -1.98911    -2.71656    -2.04339     0.00000     0.00000    -0.01093
  external pressure =       -2.25 kB  Pullay stress =        0.00 kB
 VOLUME and BASIS-vectors are now :
 -----------------------------------------------------------------------------
  energy-cutoff  :      600.00
  volume of cell :     1493.35
      direct lattice vectors                 reciprocal lattice vectors
     6.341164582 -4.393045594 -0.003134036     0.078851370 -0.113816256  0.003035710
     6.341164582  4.393045594 -0.003134036     0.078851370  0.113816256  0.003035710
    -1.031943582 -0.000000000 26.804331189     0.000018439  0.000000000  0.037308113
  length of vectors
     7.714222428  7.714222428 26.824188301     0.138495105  0.138495105  0.037308118

VASP's OUTCAR for polymorph F1, relaxed in r2SCAN+rVV10
  FREE ENERGIE OF THE ION-ELECTRON SYSTEM (eV)
  ---------------------------------------------------
  free  energy   TOTEN  =      -861.52105786 eV
  energy  without entropy=     -861.52105786  energy(sigma->0) =     -861.52105786
  in kB      -2.59980    -3.60576    -2.78454     0.00000    -0.00000    -0.09112
  external pressure =       -3.00 kB  Pullay stress =        0.00 kB
 VOLUME and BASIS-vectors are now :
 -----------------------------------------------------------------------------
  energy-cutoff  :      600.00
  volume of cell :     1485.50
      direct lattice vectors                 reciprocal lattice vectors
     6.322458871 -4.389951952  0.007280458     0.079079595 -0.113896463  0.003092571
     6.322458871  4.389951952  0.007280458     0.079079595  0.113896463  0.003092571
    -1.046486893  0.000000000 26.759536148    -0.000043030 -0.000000000  0.037368173
  length of vectors
     7.697091485  7.697091485 26.779990846     0.138692287  0.138692287  0.037368198

VASP's OUTCAR for polymorph S193, relaxed in r2SCAN+D3(BJ)
  FREE ENERGIE OF THE ION-ELECTRON SYSTEM (eV)
  ---------------------------------------------------
  free  energy   TOTEN  =      -441.62302703 eV
  energy  without entropy=     -441.62302703  energy(sigma->0) =     -441.62302703
 Edisp (eV)   -3.53448
  in kB      -5.59378    -2.13652    -2.72890    -0.04213     0.14435    -0.11175
  external pressure =       -3.49 kB  Pullay stress =        0.00 kB
 VOLUME and BASIS-vectors are now :
 -----------------------------------------------------------------------------
  energy-cutoff  :      600.00
  volume of cell :      739.62
      direct lattice vectors                 reciprocal lattice vectors
     4.438305149 -0.007317208  0.031189962     0.225262507 -0.068836094 -0.009215573
     2.206191061  7.215968884  0.027455737     0.000253757  0.138517693 -0.003612966
     1.128090991  0.600225049 23.091289675    -0.000304569 -0.000071720  0.043323116
  length of vectors
     4.438420772  7.545743154 23.126619256     0.235725543  0.138565036  0.043324246

VASP's OUTCAR for polymorph S193, relaxed in r2SCAN+D4
  FREE ENERGIE OF THE ION-ELECTRON SYSTEM (eV)
  ---------------------------------------------------
  free  energy   TOTEN  =      -440.64660566 eV
  energy  without entropy=     -440.64660566  energy(sigma->0) =     -440.64660566
  Edisp (eV):   -2.53262
  in kB      -4.48817    -1.41307    -1.81445    -0.03322    -0.06062     0.04219
  external pressure =       -2.57 kB  Pullay stress =        0.00 kB
 VOLUME and BASIS-vectors are now :
 -----------------------------------------------------------------------------
  energy-cutoff  :      600.00
  volume of cell :      744.03
      direct lattice vectors                 reciprocal lattice vectors
     4.438906319 -0.006950999  0.018106355     0.225208533 -0.068693382 -0.008674757
     2.207088992  7.235211328  0.005087893     0.000229783  0.138145189 -0.003299345
     1.060258832  0.551362392 23.159656253    -0.000176120  0.000023356  0.043186041
  length of vectors
     4.438948689  7.564360559 23.190468452     0.235611790  0.138184774  0.043186406

VASP's OUTCAR for polymorph S193, relaxed in r2SCAN+rVV10
  FREE ENERGIE OF THE ION-ELECTRON SYSTEM (eV)
  ---------------------------------------------------
  free  energy   TOTEN  =      -430.64185218 eV
  energy  without entropy=     -430.64185218  energy(sigma->0) =     -430.64185218
  in kB      -4.84368    -0.73790    -1.34326    -0.01555    -0.18152    -0.08984
  external pressure =       -2.31 kB  Pullay stress =        0.00 kB
 VOLUME and BASIS-vectors are now :
 -----------------------------------------------------------------------------
  energy-cutoff  :      600.00
  volume of cell :      739.13
      direct lattice vectors                 reciprocal lattice vectors
     4.433597909 -0.000659457 -0.017959825     0.225602378  0.069112062  0.010281629
    -2.216726021  7.233987129  0.013898285     0.000034674  0.138240285  0.003483623
    -0.872600356 -0.580630231 23.049778045     0.000175763 -0.000029504  0.043390276
  length of vectors
     4.433634334  7.566018582 23.073595965     0.236174982  0.138284176  0.043390642

VASP's OUTCAR for polymorph S42, relaxed in r2SCAN+D3(BJ)
  FREE ENERGIE OF THE ION-ELECTRON SYSTEM (eV)
  ---------------------------------------------------
  free  energy   TOTEN  =      -441.64592034 eV
  energy  without entropy=     -441.64592034  energy(sigma->0) =     -441.64592034
 Edisp (eV)   -3.51551
  in kB      -2.56370    -0.56912     0.94706     0.00449    -0.16053     0.00814
  external pressure =       -0.73 kB  Pullay stress =        0.00 kB
 VOLUME and BASIS-vectors are now :
 -----------------------------------------------------------------------------
  energy-cutoff  :      600.00
  volume of cell :      736.40
      direct lattice vectors                 reciprocal lattice vectors
     4.369426773 -0.000392678 -0.000078961     0.228862625 -0.000002165 -0.019234356
     0.001044866  6.505746041  0.011700035     0.000013684  0.153723340 -0.007267224
     2.177381299  1.224586385 25.907733044     0.000000691 -0.000069422  0.038601737
  length of vectors
     4.369426791  6.505756646 26.027893357     0.229669461  0.153895023  0.038601800

VASP's OUTCAR for polymorph S42, relaxed in r2SCAN+D4
  FREE ENERGIE OF THE ION-ELECTRON SYSTEM (eV)
  ---------------------------------------------------
  free  energy   TOTEN  =      -440.69539008 eV
  energy  without entropy=     -440.69539008  energy(sigma->0) =     -440.69539008
  Edisp (eV):   -2.53462
  in kB      -4.89744    -2.94627    -1.47548     0.01097    -0.15121     0.00670
  external pressure =       -3.11 kB  Pullay stress =        0.00 kB
 VOLUME and BASIS-vectors are now :
 -----------------------------------------------------------------------------
  energy-cutoff  :      600.00
  volume of cell :      745.18
      direct lattice vectors                 reciprocal lattice vectors
     4.383592633 -0.000470937 -0.000273459     0.228122192 -0.000003177 -0.019155539
     0.000933690  6.538567961  0.010034671     0.000015982  0.152949736 -0.007200821
     2.183267365  1.223852332 26.000200517     0.000002393 -0.000059030  0.038463819
  length of vectors
     4.383592666  6.538575728 26.120392375     0.228925030  0.153119149  0.038463865

VASP's OUTCAR for polymorph S42, relaxed in r2SCAN+rVV10
  FREE ENERGIE OF THE ION-ELECTRON SYSTEM (eV)
  ---------------------------------------------------
  free  energy   TOTEN  =      -430.73220746 eV
  energy  without entropy=     -430.73220746  energy(sigma->0) =     -430.73220746
  in kB      -4.48117    -2.37071    -1.13830    -0.01226     0.07595     0.01372
  external pressure =       -2.66 kB  Pullay stress =        0.00 kB
 VOLUME and BASIS-vectors are now :
 -----------------------------------------------------------------------------
  energy-cutoff  :      600.00
  volume of cell :      738.56
      direct lattice vectors                 reciprocal lattice vectors
     4.373569632  0.000083857  0.000736014     0.228649409 -0.000039540 -0.019169918
     0.001504654  6.508390048  0.004522407    -0.000001789  0.153652605 -0.006872745
     2.175632389  1.160633499 25.947486043    -0.000006485 -0.000026779  0.038541121
  length of vectors
     4.373569695  6.508391793 26.064391003     0.229451606  0.153806234  0.038541131

VASP's OUTCAR for polymorph S110, relaxed in r2SCAN+D3(BJ)
  FREE ENERGIE OF THE ION-ELECTRON SYSTEM (eV)
  ---------------------------------------------------
  free  energy   TOTEN  =      -441.71036345 eV
  energy  without entropy=     -441.71036345  energy(sigma->0) =     -441.71036345
 Edisp (eV)   -3.49435
  in kB      -4.46403    -0.91624    -1.48122    -0.04358     0.00285    -0.03436
  external pressure =       -2.29 kB  Pullay stress =        0.00 kB
 VOLUME and BASIS-vectors are now :
 -----------------------------------------------------------------------------
  energy-cutoff  :      600.00
  volume of cell :      747.22
      direct lattice vectors                 reciprocal lattice vectors
     4.433226872 -0.000831178  0.008574496     0.225579345  0.067671907  0.001380220
    -2.200832053  7.336345372 -0.001617122     0.000022212  0.136314695  0.001729903
    -0.053111153 -0.291564636 22.975693100    -0.000084184 -0.000015661  0.043523865
  length of vectors
     4.433235242  7.659349042 22.977604404     0.235515250  0.136325673  0.043523949

VASP's OUTCAR for polymorph S110, relaxed in r2SCAN+D4
  FREE ENERGIE OF THE ION-ELECTRON SYSTEM (eV)
  ---------------------------------------------------
  free  energy   TOTEN  =      -440.74370439 eV
  energy  without entropy=     -440.74370439  energy(sigma->0) =     -440.74370439
  Edisp (eV):   -2.50688
  in kB      -3.29062     0.21479    -0.29543    -0.04973     0.08456    -0.01543
  external pressure =       -1.12 kB  Pullay stress =        0.00 kB
 VOLUME and BASIS-vectors are now :
 -----------------------------------------------------------------------------
  energy-cutoff  :      600.00
  volume of cell :      752.14
      direct lattice vectors                 reciprocal lattice vectors
     4.439347893  0.000743185  0.001340903     0.225246513  0.067444371  0.001674249
    -2.201266454  7.351419283  0.009403960    -0.000023250  0.136019162  0.001587644
    -0.090747425 -0.269003232 23.045137377    -0.000013097 -0.000059429  0.043392357
  length of vectors
     4.439348157  7.673918681 23.046886005     0.235133021  0.136028429  0.043392400

VASP's OUTCAR for polymorph S110, relaxed in r2SCAN+rVV10
  FREE ENERGIE OF THE ION-ELECTRON SYSTEM (eV)
  ---------------------------------------------------
  free  energy   TOTEN  =      -430.76231489 eV
  energy  without entropy=     -430.76231489  energy(sigma->0) =     -430.76231489
  in kB      -5.32055    -1.53547    -2.13325    -0.01064     0.06677    -0.03780
  external pressure =       -3.00 kB  Pullay stress =        0.00 kB
 VOLUME and BASIS-vectors are now :
 -----------------------------------------------------------------------------
  energy-cutoff  :      600.00
  volume of cell :      746.46
      direct lattice vectors                 reciprocal lattice vectors
     4.436963508  0.002852784  0.020399146     0.225321623  0.067783584  0.003078994
    -2.206127982  7.332936278  0.011573610    -0.000097706  0.136338176  0.002185095
    -0.202791958 -0.367744541 22.936214141    -0.000200349 -0.000129082  0.043595333
  length of vectors
     4.437011318  7.657616410 22.940058407     0.235316655  0.136355720  0.043595985

VASP's OUTCAR for polymorph S123, relaxed in r2SCAN+D3(BJ)
  FREE ENERGIE OF THE ION-ELECTRON SYSTEM (eV)
  ---------------------------------------------------
  free  energy   TOTEN  =      -883.48323461 eV
  energy  without entropy=     -883.48323461  energy(sigma->0) =     -883.48323461
 Edisp (eV)   -7.21752
  in kB      -1.83534    -2.81476    -2.17894     0.00955    -0.00300     0.12888
  external pressure =       -2.28 kB  Pullay stress =        0.00 kB
 VOLUME and BASIS-vectors are now :
 -----------------------------------------------------------------------------
  energy-cutoff  :      600.00
  volume of cell :     1429.75
      direct lattice vectors                 reciprocal lattice vectors
     6.279455421  0.001598567 -0.006821765     0.159259563  0.000047052  0.009294316
    -0.002547239  8.685903157 -0.000324384    -0.000029257  0.115129069  0.000047324
    -1.529891474 -0.011164474 26.214987776     0.000041443  0.000001437  0.038148537
  length of vectors
     6.279459330  8.685903537 26.259593993     0.159530546  0.115129082  0.038148559

VASP's OUTCAR for polymorph S123, relaxed in r2SCAN+D4
  FREE ENERGIE OF THE ION-ELECTRON SYSTEM (eV)
  ---------------------------------------------------
  free  energy   TOTEN  =      -881.50398587 eV
  energy  without entropy=     -881.50398587  energy(sigma->0) =     -881.50398587
  Edisp (eV):   -5.16863
  in kB      -2.85183    -3.87850    -3.23744     0.02016    -0.00956     0.13545
  external pressure =       -3.32 kB  Pullay stress =        0.00 kB
 VOLUME and BASIS-vectors are now :
 -----------------------------------------------------------------------------
  energy-cutoff  :      600.00
  volume of cell :     1447.13
      direct lattice vectors                 reciprocal lattice vectors
     6.312816305  0.001483620 -0.007559782     0.158419000  0.000050481  0.009275268
    -0.002732032  8.710489720 -0.000744643    -0.000026918  0.114804104  0.000052656
    -1.540953330 -0.012432897 26.319121561     0.000045503  0.000003263  0.037997855
  length of vectors
     6.312821006  8.710490180 26.364196394     0.158690304  0.114804119  0.037997882

VASP's OUTCAR for polymorph S123, relaxed in r2SCAN+rVV10
  FREE ENERGIE OF THE ION-ELECTRON SYSTEM (eV)
  ---------------------------------------------------
  free  energy   TOTEN  =      -861.67026215 eV
  energy  without entropy=     -861.67026215  energy(sigma->0) =     -861.67026215
  in kB      -1.61046    -2.99636    -2.20801    -0.03478     0.01083     0.15334
  external pressure =       -2.27 kB  Pullay stress =        0.00 kB
 VOLUME and BASIS-vectors are now :
 -----------------------------------------------------------------------------
  energy-cutoff  :      600.00
  volume of cell :     1432.03
      direct lattice vectors                 reciprocal lattice vectors
     6.273148012  0.001854969 -0.020336632     0.159437486 -0.000042735  0.008598795
     0.002194976  8.703363517  0.002555362    -0.000034005  0.114898119 -0.000009034
    -1.414828317  0.001643841 26.233527856     0.000123602 -0.000011225  0.038125825
  length of vectors
     6.273181251  8.703364169 26.271652510     0.159669199  0.114898124  0.038126027

VASP's OUTCAR for polymorph S492, relaxed in r2SCAN+D3(BJ)
  FREE ENERGIE OF THE ION-ELECTRON SYSTEM (eV)
  ---------------------------------------------------
  free  energy   TOTEN  =      -441.51168734 eV
  energy  without entropy=     -441.51168734  energy(sigma->0) =     -441.51168734
 Edisp (eV)   -3.48281
  in kB      -4.61335    -1.70148    -1.00567     0.01919    -0.09149    -0.02101
  external pressure =       -2.44 kB  Pullay stress =        0.00 kB
 VOLUME and BASIS-vectors are now :
 -----------------------------------------------------------------------------
  energy-cutoff  :      600.00
  volume of cell :      740.16
      direct lattice vectors                 reciprocal lattice vectors
     4.367114157  0.002427153 -0.002398625     0.228995640  0.000908536  0.021806794
    -0.032060784  7.907983129  0.007203972    -0.000069327  0.126452632  0.001734737
    -2.039838205 -0.295144626 21.432870766     0.000025651 -0.000042401  0.046659163
  length of vectors
     4.367115490  7.908051401 21.531743997     0.230033399  0.126464549  0.046659189

VASP's OUTCAR for polymorph S492, relaxed in r2SCAN+D4
  FREE ENERGIE OF THE ION-ELECTRON SYSTEM (eV)
  ---------------------------------------------------
  free  energy   TOTEN  =      -440.55426551 eV
  energy  without entropy=     -440.55426551  energy(sigma->0) =     -440.55426551
  Edisp (eV):   -2.48333
  in kB      -4.46276    -1.67918    -1.00204     0.03230    -0.12174    -0.00698
  external pressure =       -2.38 kB  Pullay stress =        0.00 kB
 VOLUME and BASIS-vectors are now :
 -----------------------------------------------------------------------------
  energy-cutoff  :      600.00
  volume of cell :      751.41
      direct lattice vectors                 reciprocal lattice vectors
     4.382590883  0.002665050 -0.001941442     0.228184612  0.000876272  0.021702386
    -0.031759012  7.970677589  0.012092528    -0.000075558  0.125457041  0.001652144
    -2.044802473 -0.284510962 21.511080269     0.000020637 -0.000070447  0.046488700
  length of vectors
     4.382592123  7.970750033 21.609922211     0.229216008  0.125467941  0.046488758

VASP's OUTCAR for polymorph S492, relaxed in r2SCAN+rVV10
  FREE ENERGIE OF THE ION-ELECTRON SYSTEM (eV)
  ---------------------------------------------------
  free  energy   TOTEN  =      -430.63857111 eV
  energy  without entropy=     -430.63857111  energy(sigma->0) =     -430.63857111
  in kB      -5.10457    -2.22265    -1.56113     0.12826    -0.01607    -0.08203
  external pressure =       -2.96 kB  Pullay stress =        0.00 kB
 VOLUME and BASIS-vectors are now :
 -----------------------------------------------------------------------------
  energy-cutoff  :      600.00
  volume of cell :      743.81
      direct lattice vectors                 reciprocal lattice vectors
     4.376253737 -0.009400869  0.014862563     0.228431073  0.000635701  0.022448308
    -0.019411998  7.928139200 -0.026978411     0.000266137  0.126138492  0.001421623
    -2.105489189 -0.237102356 21.431899068    -0.000158077  0.000158342  0.046645643
  length of vectors
     4.376289072  7.928208867 21.536378524     0.229532320  0.126146783  0.046646180

VASP's OUTCAR for polymorph S130, relaxed in r2SCAN+D3(BJ)
  FREE ENERGIE OF THE ION-ELECTRON SYSTEM (eV)
  ---------------------------------------------------
  free  energy   TOTEN  =      -441.73654886 eV
  energy  without entropy=     -441.73654886  energy(sigma->0) =     -441.73654886
 Edisp (eV)   -3.58347
  in kB      -2.10762    -5.92062    -2.30363     0.00000     0.00000    -0.11092
  external pressure =       -3.44 kB  Pullay stress =        0.00 kB
 VOLUME and BASIS-vectors are now :
 -----------------------------------------------------------------------------
  energy-cutoff  :      600.00
  volume of cell :      719.94
      direct lattice vectors                 reciprocal lattice vectors
     0.000000000 -4.377702889  0.000000000     0.000000000 -0.228430304  0.000000000
    -6.260875809  0.000000000  0.003928558    -0.159728595  0.000000000 -0.010410079
     1.711994626  0.000000000-26.268242867    -0.000023888  0.000000000 -0.038070338
  length of vectors
     4.377702889  6.260877042 26.323972134     0.228430304  0.160067466  0.038070346

VASP's OUTCAR for polymorph S130, relaxed in r2SCAN+D4
  FREE ENERGIE OF THE ION-ELECTRON SYSTEM (eV)
  ---------------------------------------------------
  free  energy   TOTEN  =      -440.76039854 eV
  energy  without entropy=     -440.76039854  energy(sigma->0) =     -440.76039854
  Edisp (eV):   -2.57409
  in kB      -2.17034    -1.55217    -2.22664     0.00000     0.00000     0.01943
  external pressure =       -1.98 kB  Pullay stress =        0.00 kB
 VOLUME and BASIS-vectors are now :
 -----------------------------------------------------------------------------
  energy-cutoff  :      600.00
  volume of cell :      726.15
      direct lattice vectors                 reciprocal lattice vectors
    -0.000000000 -4.333590013  0.000000000    -0.000000000 -0.230755562  0.000000000
    -6.324436063  0.000000000 -0.009008525    -0.158100918  0.000000000 -0.011195146
     1.875882121 -0.000000000-26.491721022     0.000053762 -0.000000000 -0.037743835
  length of vectors
     4.333590013  6.324442479 26.558053702     0.230755562  0.158496787  0.037743873

VASP's OUTCAR for polymorph S130, relaxed in r2SCAN+rVV10
  FREE ENERGIE OF THE ION-ELECTRON SYSTEM (eV)
  ---------------------------------------------------
  free  energy   TOTEN  =      -430.82568437 eV
  energy  without entropy=     -430.82568437  energy(sigma->0) =     -430.82568437
  in kB      -2.76748    -6.47709    -2.98628     0.00000     0.00000    -0.05746
  external pressure =       -4.08 kB  Pullay stress =        0.00 kB
 VOLUME and BASIS-vectors are now :
 -----------------------------------------------------------------------------
  energy-cutoff  :      600.00
  volume of cell :      723.52
      direct lattice vectors                 reciprocal lattice vectors
     0.000000000 -4.383250211  0.000000000     0.000000000 -0.228141208  0.000000000
    -6.281236431  0.000000000  0.032469961    -0.159253343 -0.000000000 -0.009482542
     1.565230562 -0.000000000-26.287063837    -0.000196711 -0.000000000 -0.038053238
  length of vectors
     4.383250211  6.281320355 26.333622460     0.228141208  0.159535406  0.038053746

VASP's OUTCAR for polymorph S107, relaxed in r2SCAN+D3(BJ)
  FREE ENERGIE OF THE ION-ELECTRON SYSTEM (eV)
  ---------------------------------------------------
  free  energy   TOTEN  =      -441.63218383 eV
  energy  without entropy=     -441.63218383  energy(sigma->0) =     -441.63218383
 Edisp (eV)   -3.61531
  in kB      -1.35011    -4.44128    -0.97554     0.00000     0.00000     0.24863
  external pressure =       -2.26 kB  Pullay stress =        0.00 kB
 VOLUME and BASIS-vectors are now :
 -----------------------------------------------------------------------------
  energy-cutoff  :      600.00
  volume of cell :      716.10
      direct lattice vectors                 reciprocal lattice vectors
     0.000000000 -4.359757586  0.000000000     0.000000000 -0.229370551  0.000000000
    -6.254966324  0.000000000 -0.002978231    -0.159869914  0.000000000 -0.006403796
     1.051836597  0.000000000-26.258961845     0.000018132  0.000000000 -0.038081510
  length of vectors
     4.359757586  6.254967033 26.280019738     0.229370551  0.159998119  0.038081515

VASP's OUTCAR for polymorph S107, relaxed in r2SCAN+D4
  FREE ENERGIE OF THE ION-ELECTRON SYSTEM (eV)
  ---------------------------------------------------
  free  energy   TOTEN  =      -440.64761450 eV
  energy  without entropy=     -440.64761450  energy(sigma->0) =     -440.64761450
  Edisp (eV):   -2.59720
  in kB      -2.50605    -5.27928    -2.08075     0.00000     0.00000     0.35095
  external pressure =       -3.29 kB  Pullay stress =        0.00 kB
 VOLUME and BASIS-vectors are now :
 -----------------------------------------------------------------------------
  energy-cutoff  :      600.00
  volume of cell :      724.98
      direct lattice vectors                 reciprocal lattice vectors
     0.000000000 -4.372638280  0.000000000     0.000000000 -0.228694883  0.000000000
    -6.286451973  0.000000000 -0.003905521    -0.159068294  0.000000000 -0.006352903
     1.053304079  0.000000000-26.373339940     0.000023556  0.000000000 -0.037916138
  length of vectors
     4.372638280  6.286453186 26.394365101     0.228694883  0.159195105  0.037916145

VASP's OUTCAR for polymorph S107, relaxed in r2SCAN+rVV10
  FREE ENERGIE OF THE ION-ELECTRON SYSTEM (eV)
  ---------------------------------------------------
  free  energy   TOTEN  =      -430.73118062 eV
  energy  without entropy=     -430.73118062  energy(sigma->0) =     -430.73118062
  in kB      -2.32124    -5.30545    -1.79508     0.00000     0.00000     0.38460
  external pressure =       -3.14 kB  Pullay stress =        0.00 kB
 VOLUME and BASIS-vectors are now :
 -----------------------------------------------------------------------------
  energy-cutoff  :      600.00
  volume of cell :      718.35
      direct lattice vectors                 reciprocal lattice vectors
     0.000000000 -4.364616339  0.000000000     0.000000000 -0.229115213  0.000000000
    -6.263517132  0.000000000  0.037230638    -0.159687559 -0.000000000 -0.005526620
     0.909599136 -0.000000000-26.282190053    -0.000226209 -0.000000000 -0.038056408
  length of vectors
     4.364616339  6.263627782 26.297925480     0.229115213  0.159783165  0.038057081

VASP's OUTCAR for polymorph S115, relaxed in r2SCAN+D3(BJ)
  FREE ENERGIE OF THE ION-ELECTRON SYSTEM (eV)
  ---------------------------------------------------
  free  energy   TOTEN  =      -441.69912954 eV
  energy  without entropy=     -441.69912954  energy(sigma->0) =     -441.69912954
 Edisp (eV)   -3.59851
  in kB      -5.05626    -2.44032    -1.87512    -0.01742     0.36611    -0.00169
  external pressure =       -3.12 kB  Pullay stress =        0.00 kB
 VOLUME and BASIS-vectors are now :
 -----------------------------------------------------------------------------
  energy-cutoff  :      600.00
  volume of cell :      717.94
      direct lattice vectors                 reciprocal lattice vectors
     4.358684151  0.000219095  0.000420231     0.229427021 -0.000009124  0.000197649
     0.000248717  6.293993152  0.001836976    -0.000008962  0.158878695  0.010117718
    -0.022611272 -1.666543054 26.169732131    -0.000003683 -0.000011152  0.038211371
  length of vectors
     4.358684177  6.293993425 26.222752655     0.229427106  0.159200527  0.038211372

VASP's OUTCAR for polymorph S115, relaxed in r2SCAN+D4
  FREE ENERGIE OF THE ION-ELECTRON SYSTEM (eV)
  ---------------------------------------------------
  free  energy   TOTEN  =      -440.71277967 eV
  energy  without entropy=     -440.71277967  energy(sigma->0) =     -440.71277967
  Edisp (eV):   -2.57452
  in kB      -6.09961    -3.31791    -3.06324     0.00027     0.39980    -0.00159
  external pressure =       -4.16 kB  Pullay stress =        0.00 kB
 VOLUME and BASIS-vectors are now :
 -----------------------------------------------------------------------------
  energy-cutoff  :      600.00
  volume of cell :      728.49
      direct lattice vectors                 reciprocal lattice vectors
     4.376058198 -0.000199259  0.000821513     0.228516124  0.000012532  0.000175908
    -0.000354350  6.332331040  0.009201223     0.000005334  0.157905361  0.009888166
    -0.020144760 -1.646094404 26.286698642    -0.000007143 -0.000055273  0.038038587
  length of vectors
     4.376058280  6.332337735 26.338195802     0.228516192  0.158214661  0.038038628

VASP's OUTCAR for polymorph S115, relaxed in r2SCAN+rVV10
  FREE ENERGIE OF THE ION-ELECTRON SYSTEM (eV)
  ---------------------------------------------------
  free  energy   TOTEN  =      -430.79622389 eV
  energy  without entropy=     -430.79622389  energy(sigma->0) =     -430.79622389
  in kB      -4.37739    -0.93325    -0.54070    -0.00155     0.43536     0.00611
  external pressure =       -1.95 kB  Pullay stress =        0.00 kB
 VOLUME and BASIS-vectors are now :
 -----------------------------------------------------------------------------
  energy-cutoff  :      600.00
  volume of cell :      719.22
      direct lattice vectors                 reciprocal lattice vectors
     4.366454521  0.001294428  0.001479157     0.229018638  0.000071085  0.000297213
    -0.001923741  6.291528585 -0.022405898    -0.000050379  0.158978037  0.009594074
    -0.033493019 -1.580304775 26.186170666    -0.000012979  0.000136024  0.038196288
  length of vectors
     4.366454963  6.291568776 26.233833482     0.229018842  0.159267276  0.038196533

VASP's OUTCAR for polymorph S119, relaxed in r2SCAN+D3(BJ)
  FREE ENERGIE OF THE ION-ELECTRON SYSTEM (eV)
  ---------------------------------------------------
  free  energy   TOTEN  =      -441.60767234 eV
  energy  without entropy=     -441.60767234  energy(sigma->0) =     -441.60767234
 Edisp (eV)   -3.58685
  in kB      -4.97207    -2.54006    -1.59468    -0.04286    -0.14094    -0.02395
  external pressure =       -3.04 kB  Pullay stress =        0.00 kB
 VOLUME and BASIS-vectors are now :
 -----------------------------------------------------------------------------
  energy-cutoff  :      600.00
  volume of cell :      721.72
      direct lattice vectors                 reciprocal lattice vectors
     4.361459020  0.000000000  0.000000000     0.229281072 -0.000522925 -0.009243398
     0.014348400  6.291178012 -0.000000000     0.000000000  0.158952743 -0.006900682
     1.062998462  1.141899447 26.302913100     0.000000000  0.000000000  0.038018603
  length of vectors
     4.361459020  6.291194375 26.349139220     0.229467915  0.159102463  0.038018603

VASP's OUTCAR for polymorph S119, relaxed in r2SCAN+D4
  FREE ENERGIE OF THE ION-ELECTRON SYSTEM (eV)
  ---------------------------------------------------
  free  energy   TOTEN  =      -440.63011712 eV
  energy  without entropy=     -440.63011712  energy(sigma->0) =     -440.63011712
  Edisp (eV):   -2.57997
  in kB      -4.95491    -2.54109    -1.68741    -0.04050    -0.16520     0.00308
  external pressure =       -3.06 kB  Pullay stress =        0.00 kB
 VOLUME and BASIS-vectors are now :
 -----------------------------------------------------------------------------
  energy-cutoff  :      600.00
  volume of cell :      730.03
      direct lattice vectors                 reciprocal lattice vectors
     4.375896263  0.001323045  0.003074370     0.228531402 -0.000586736 -0.009410918
     0.016299632  6.317784069  0.001924116    -0.000043010  0.158285558 -0.006899218
     1.090423123  1.151331571 26.407668973    -0.000026602 -0.000011465  0.037869386
  length of vectors
     4.375897543  6.317805388 26.455237053     0.228725843  0.158435851  0.037869397

VASP's OUTCAR for polymorph S119, relaxed in r2SCAN+rVV10
  FREE ENERGIE OF THE ION-ELECTRON SYSTEM (eV)
  ---------------------------------------------------
  free  energy   TOTEN  =      -430.70190355 eV
  energy  without entropy=     -430.70190355  energy(sigma->0) =     -430.70190355
  in kB      -6.31945    -3.55975    -2.74510    -0.02354    -0.15038     0.09246
  external pressure =       -4.21 kB  Pullay stress =        0.00 kB
 VOLUME and BASIS-vectors are now :
 -----------------------------------------------------------------------------
  energy-cutoff  :      600.00
  volume of cell :      727.19
      direct lattice vectors                 reciprocal lattice vectors
     4.374401259  0.001615342 -0.011744558     0.228576334 -0.000402730 -0.009880889
     0.012123200  6.305126083  0.023460739    -0.000075412  0.158624589 -0.006270849
     1.141597279  1.042870796 26.366264483     0.000101884 -0.000141324  0.037928432
  length of vectors
     4.374417324  6.305181385 26.411564260     0.228790154  0.158748510  0.037928832

VASP's OUTCAR for polymorph S1136, relaxed in r2SCAN+D3(BJ)
  FREE ENERGIE OF THE ION-ELECTRON SYSTEM (eV)
  ---------------------------------------------------
  free  energy   TOTEN  =      -441.59692350 eV
  energy  without entropy=     -441.59692350  energy(sigma->0) =     -441.59692350
 Edisp (eV)   -3.58653
  in kB      -0.71937    -0.37286    -1.16902     0.05020    -0.01135     0.02923
  external pressure =       -0.75 kB  Pullay stress =        0.00 kB
 VOLUME and BASIS-vectors are now :
 -----------------------------------------------------------------------------
  energy-cutoff  :      600.00
  volume of cell :      716.90
      direct lattice vectors                 reciprocal lattice vectors
     4.295605056 -0.001327691  0.001338658     0.232794172  0.000368902  0.006475106
    -0.009629702  6.344626979 -0.015259625     0.000047910  0.157619983  0.002590831
    -0.730989606 -0.432163042 26.305288919    -0.000011819  0.000091416  0.038016342
  length of vectors
     4.295605470  6.344652638 26.318991922     0.232884498  0.157641282  0.038016454

VASP's OUTCAR for polymorph S1136, relaxed in r2SCAN+D4
  FREE ENERGIE OF THE ION-ELECTRON SYSTEM (eV)
  ---------------------------------------------------
  free  energy   TOTEN  =      -440.58510154 eV
  energy  without entropy=     -440.58510154  energy(sigma->0) =     -440.58510154
  Edisp (eV):   -2.54316
  in kB      -1.71005    -1.51879    -1.18499     0.04604     0.02822     0.01832
  external pressure =       -1.47 kB  Pullay stress =        0.00 kB
 VOLUME and BASIS-vectors are now :
 -----------------------------------------------------------------------------
  energy-cutoff  :      600.00
  volume of cell :      724.14
      direct lattice vectors                 reciprocal lattice vectors
     4.313218671 -0.000055905  0.001683590     0.231842813  0.000257790  0.006691240
    -0.006739122  6.386624468 -0.012552550     0.000001008  0.156582381  0.002617794
    -0.758216551 -0.439488877 26.288153698    -0.000014848  0.000074751  0.038040769
  length of vectors
     4.313219000  6.386640359 26.302757795     0.231939494  0.156604262  0.038040846

VASP's OUTCAR for polymorph S1136, relaxed in r2SCAN+rVV10
  FREE ENERGIE OF THE ION-ELECTRON SYSTEM (eV)
  ---------------------------------------------------
  free  energy   TOTEN  =      -430.71319973 eV
  energy  without entropy=     -430.71319973  energy(sigma->0) =     -430.71319973
  in kB      -1.77854    -1.60589    -1.30956     0.04129    -0.00481    -0.03657
  external pressure =       -1.56 kB  Pullay stress =        0.00 kB
 VOLUME and BASIS-vectors are now :
 -----------------------------------------------------------------------------
  energy-cutoff  :      600.00
  volume of cell :      717.71
      direct lattice vectors                 reciprocal lattice vectors
     4.304306893  0.000229617  0.002455412     0.232321949  0.000535819  0.006072667
    -0.014541183  6.350166086 -0.004001910    -0.000009973  0.157477911  0.002756588
    -0.685297262 -0.459678610 26.257968672    -0.000021726  0.000023951  0.038083529
  length of vectors
     4.304307600  6.350183996 26.270931760     0.232401920  0.157502035  0.038083543

VASP's OUTCAR for LiI (P6_3mc), relaxed in r2SCAN+D3(BJ)
  FREE ENERGIE OF THE ION-ELECTRON SYSTEM (eV)
  ---------------------------------------------------
  free  energy   TOTEN  =       -63.39646301 eV
  energy  without entropy=      -63.39646301  energy(sigma->0) =      -63.39646301
 Edisp (eV)   -0.42629
  in kB      -0.81685    -0.81685    -0.42537     0.00000     0.00000     0.00000
  external pressure =       -0.69 kB  Pullay stress =        0.00 kB
 VOLUME and BASIS-vectors are now :
 -----------------------------------------------------------------------------
  energy-cutoff  :      600.00
  volume of cell :      128.43
      direct lattice vectors                 reciprocal lattice vectors
     4.510803958 -0.000000000  0.000000000     0.221689971  0.127992765 -0.000000000
    -2.255401979  3.906470819  0.000000000     0.000000000  0.255985529 -0.000000000
     0.000000000  0.000000000  7.288291002    -0.000000000 -0.000000000  0.137206377
  length of vectors
     4.510803958  4.510803958  7.288291002     0.255985529  0.255985529  0.137206377

VASP's OUTCAR for LiI (P6_3mc), relaxed in r2SCAN+D4
  FREE ENERGIE OF THE ION-ELECTRON SYSTEM (eV)
  ---------------------------------------------------
  free  energy   TOTEN  =       -63.20101460 eV
  energy  without entropy=      -63.20101460  energy(sigma->0) =      -63.20101460
  Edisp (eV):   -0.22620
  in kB      -0.63633    -0.63633    -0.33917     0.00000     0.00000    -0.00000
  external pressure =       -0.54 kB  Pullay stress =        0.00 kB
 VOLUME and BASIS-vectors are now :
 -----------------------------------------------------------------------------
  energy-cutoff  :      600.00
  volume of cell :      130.38
      direct lattice vectors                 reciprocal lattice vectors
     4.533145463 -0.000000000  0.000000000     0.220597377  0.127361955 -0.000000000
    -2.266572732  3.925819130  0.000000000     0.000000000  0.254723910 -0.000000000
     0.000000000  0.000000000  7.326437635    -0.000000000 -0.000000000  0.136491983
  length of vectors
     4.533145463  4.533145463  7.326437635     0.254723910  0.254723910  0.136491983

VASP's OUTCAR for LiI (P6_3mc), relaxed in r2SCAN+rVV10
  FREE ENERGIE OF THE ION-ELECTRON SYSTEM (eV)
  ---------------------------------------------------
  free  energy   TOTEN  =       -62.28722836 eV
  energy  without entropy=      -62.28722836  energy(sigma->0) =      -62.28722836
  in kB      -0.33047    -0.33047     0.13269     0.00000     0.00000     0.00000
  external pressure =       -0.18 kB  Pullay stress =        0.00 kB
 VOLUME and BASIS-vectors are now :
 -----------------------------------------------------------------------------
  energy-cutoff  :      600.00
  volume of cell :      129.05
      direct lattice vectors                 reciprocal lattice vectors
     4.515334636  0.000000000  0.000000000     0.221467528  0.127864337 -0.000000000
    -2.257667318  3.910394501  0.000000000     0.000000000  0.255728674  0.000000000
     0.000000000  0.000000000  7.308933291     0.000000000 -0.000000000  0.136818871
  length of vectors
     4.515334636  4.515334636  7.308933291     0.255728674  0.255728674  0.136818871

VASP's OUTCAR for GaCuI4, relaxed in r2SCAN+D3(BJ)
  FREE ENERGIE OF THE ION-ELECTRON SYSTEM (eV)
  ---------------------------------------------------
  free  energy   TOTEN  =      -124.23336650 eV
  energy  without entropy=     -124.23336650  energy(sigma->0) =     -124.23336650
 Edisp (eV)   -0.82782
  in kB      -1.86724    -1.86724    -1.75067     0.00003     0.00000    -0.00000
  external pressure =       -1.83 kB  Pullay stress =        0.00 kB
 VOLUME and BASIS-vectors are now :
 -----------------------------------------------------------------------------
  energy-cutoff  :      600.00
  volume of cell :      214.40
      direct lattice vectors                 reciprocal lattice vectors
    -6.117436807  0.000000000 -0.000000000    -0.163467157  0.000000000 -0.087273414
     0.000000000  6.117436807  0.000000000     0.000000000  0.163467157 -0.087273414
     3.058718403 -3.058718403 -5.729121598     0.000000000  0.000000000 -0.174546828
  length of vectors
     6.117436807  6.117436807  7.178742983     0.185305586  0.185305586  0.174546828

VASP's OUTCAR for GaCuI4, relaxed in r2SCAN+D4
  FREE ENERGIE OF THE ION-ELECTRON SYSTEM (eV)
  ---------------------------------------------------
  free  energy   TOTEN  =      -124.11351283 eV
  energy  without entropy=     -124.11351283  energy(sigma->0) =     -124.11351283
  Edisp (eV):   -0.70034
  in kB      -1.83231    -1.83231    -1.75605     0.00003     0.00000    -0.00000
  external pressure =       -1.81 kB  Pullay stress =        0.00 kB
 VOLUME and BASIS-vectors are now :
 -----------------------------------------------------------------------------
  energy-cutoff  :      600.00
  volume of cell :      216.66
      direct lattice vectors                 reciprocal lattice vectors
    -6.149446531 -0.000000000 -0.000000000    -0.162616261  0.000000000 -0.087269128
    -0.000000000  6.149446531  0.000000000     0.000000000  0.162616261 -0.087269128
     3.074723265 -3.074723265 -5.729402981     0.000000000  0.000000000 -0.174538255
  length of vectors
     6.149446531  6.149446531  7.192628507     0.184553377  0.184553377  0.174538255
